# Thermal conductivity of the lattice: PoGeO3, polymorph S8

The DFT runs are in VASP (r²SCAN+rVV10).

The nominal charges in PoGeO3 are Po +2, Ge +4 and O -2.

Thermal conductivity of the lattice of polymorph S8, from three-phonon and isotope scattering in PET-MAD (phono3py, relaxation times, with the terms between branches)
| T (K) | Mean over directions (W/(m K)) | Share from coherence between branches |
| --- | --- | --- |
| 100 | 0.710 | 23% |
| 200 | 0.609 | 46% |
| 300 | 0.580 | 59% |
| 600 | 0.549 | 77% |
| 900 | 0.541 | 84% |

At 300 K, in W/(m K)
| Mean | Error bar | Along a | Along b | Along c | Mean with 30 nm grains |
| --- | --- | --- | --- | --- | --- |
| 0.58 | ±0.07 | 0.701 | 0.544 | 0.436 | 0.567 |

Sources of the error bar of S8, added in quadrature
| Source | Arithmetic | Change (W/(m K)) |
| --- | --- | --- |
| Mesh, carried on to an endless one | (0.580 − 0.569)/(∛(108/21) − 1) | 0.015 |
| Range of the constants | 0.638 − 0.569 | 0.069 |
| The potential against DFT, in the particle part | 0.236 × (1.00²/0.99^3.5 − 1) | 0.008 |
| The potential against DFT, in the coherence | 0.344 × (1/√0.99 − 1) | 0.002 |

Diffusivity κ/C and effusivity √(κC) of S8, from the mean conductivity and the harmonic heat capacity
| T (K) | κ (W/(m K)) | C (MJ/(m³ K)) | Diffusivity (mm²/s) | Effusivity (W √s/(m² K)) |
| --- | --- | --- | --- | --- |
| 100 | 0.710 | 0.922 | 0.770 | 810 |
| 300 | 0.580 | 1.71 | 0.339 | 1000 |
| 600 | 0.549 | 2.05 | 0.267 | 1060 |

The modes of S8 at 300 K, with medians weighted by the heat carried as particles
| Median frequency (THz) | Speed (km/s) | Lifetime (ps) | Mean free path (nm) |
| --- | --- | --- | --- |
| 2.8 | 0.85 | 1.4 | 1.2 |

Anharmonicity of S8
| T (K) | Width ÷ frequency, capped at 100%, mean by heat capacity | Heat capacity in overdamped modes | Anharmonic share of the rms force |
| --- | --- | --- | --- |
| 100 | 1.5% | 0.0% | 18% |
| 300 | 3.6% | 0.0% | 24% |
| 600 | 6.6% | 0.0% | 32% |

The potential's forces over r²SCAN+rVV10's, in a shaken cell of S8
| Part | Ratio | Rms miss |
| --- | --- | --- |
| Harmonic | 0.99 | 5% |
| Anharmonic | 1.00 | 6% |

Limits and warnings
The bar is the mean's alone, and covers the mesh and the range of the third-order constants, and the potential's difference from DFT. It doesn't cover the harmonic supercell's size, four-phonon scattering, the shift of frequencies with temperature or defects, which may matter more.
This is the lattice's part alone. If it is a metal, as in the DFT that relaxed it, the electrons carry heat too and scatter the phonons, and both are left out.
For these phonons DFT's structure of S8 was relaxed afresh in PET-MAD, which changed it by 1.2% in volume and up to 0.31 Å in an atom's place. The phonons are those of the result, which can differ from the search's structure too.
No separate long-range electric term is added to the phonons, so the splitting of longitudinal from transverse optical modes is missing at Γ and rough near it.
The values are for a perfect crystal, and assume that the phase survives at each temperature.

Potential
The potential here is PET-MAD (pet-mad-s v1.6.0), an open one that learned r²SCAN and covers these elements. It has no spin–orbit coupling, and no bar covers that. Po is given a mass of 208.98, and the heat and damage of radioactive decay are left out.

Wall time and hardware
The test of anharmonicity, the third-order constants and phono3py's three runs, in PET-MAD, for S8 (60 atoms in the cell): 18,094 s on 60 CPU cores, of which the potential used 20.
Three self-consistent points with forces in r²SCAN+rVV10 (VASP, without symmetry), for S8 (60 atoms in the cell): 104 min on 60 CPU cores.


The mesh misses the longest sound waves, which its part of the bar doesn't cover. In other structures that left the conductivity
  too low as a rule, most of all when cold. The Lorentzian lines also overstate the terms between branches, by up to 4% of the
  mean at 300 K in a rough test with damped oscillators, and by more when hot.